# A search for the whole electrode reaction for F1-1: Mg5Sn4O2F14

Its self-consistent runs, the preliminary ones and those for corrections included. Energies and band edges depend on the cutoff and k-points, and different programs and functionals share no zero
| Program | Functional | Cutoff (eV) | Cell | Å³/atom | k-points | Energy (eV) | Pressure (GPa) | Largest force (eV/Å) |
| --- | --- | --- | --- | --- | --- | --- | --- | --- |
| VASP | r2scan+rvv10 (spin) | 500 | Mg2F4 | 10.788 | 20 | −42.61829 |  | 0.0567 |
| VASP | r2scan+rvv10 | 600 | Mg2F4 | 10.663 | 16 | −42.62235 | −0.072 | 0.0026 |
| VASP | r2scan+rvv10 | 600 | Mg2F4 | 10.663 | 63 | −42.62247 | −0.071 | 0.0030 |
| VASP | r2scan+rvv10 (spin) | 500 | Sn8F16 | 18.086 | 6 | −297.78426 |  | 0.1090 |
| VASP | r2scan+rvv10 | 600 | Sn8F16 | 16.643 | 6 | −297.94441 | 0.045 | 0.0163 |
| VASP | r2scan+rvv10 | 600 | Sn8F16 | 16.643 | 20 | −297.94744 | 0.075 | 0.0169 |
| VASP | r2scan+rvv10 (spin) | 500 | Sn2O4 | 12.091 | 15 | −83.33456 |  | 0.0493 |
| VASP | r2scan+rvv10 | 600 | Sn2O4 | 12.034 | 12 | −83.33603 | −0.226 | 0.0032 |
| VASP | r2scan+rvv10 | 600 | Sn2O4 | 12.034 | 42 | −83.34061 | −0.148 | 0.0051 |
| VASP | r2scan+rvv10 (spin) | 500 | Li1F1 | 8.176 | 20 | −13.27824 |  | 0.0000 |
| VASP | r2scan+rvv10 | 600 | Li1F1 | 7.865 | 16 | −13.28396 | 0.098 | 0.0000 |
| VASP | r2scan+rvv10 | 600 | Li1F1 | 7.865 | 56 | −13.28395 | −0.220 | 0.0000 |
| VASP | r2scan+rvv10 (spin) | 500 | Li2Mg2 | 20.220 | 16 | −16.35180 |  | 0.0297 |
| VASP | r2scan+rvv10 | 600 | Li2Mg2 | 20.076 | 24 | −16.35691 | 0.005 | 0.0063 |
| VASP | r2scan+rvv10 | 600 | Li2Mg2 | 20.076 | 245 | −16.38837 | −0.065 | 0.0062 |
| VASP | r2scan+rvv10 (spin) | 500 | Mg1O1 | 9.263 | 16 | −15.89598 |  | 0.0000 |
| VASP | r2scan+rvv10 | 600 | Mg1O1 | 9.173 | 16 | −15.89379 | 0.041 | 0.0000 |
| VASP | r2scan+rvv10 | 600 | Mg1O1 | 9.173 | 47 | −15.89402 | 0.042 | 0.0000 |
| VASP | r2scan+rvv10 (spin) | 500 | Li28Mg2Sn8 | 18.813 | 4 | −331.60801 |  | 0.0857 |
| VASP | r2scan+rvv10 | 600 | Li28Mg2Sn8 | 18.943 | 4 | −331.80993 | −0.025 | 0.0142 |
| VASP | r2scan+rvv10 | 600 | Li28Mg2Sn8 | 18.943 | 6 | −331.97942 | −0.116 | 0.0498 |
| VASP | r2scan+rvv10 (spin) | 500 | Li1Mg2 | 20.849 | 14 | −12.28483 |  | 0.0252 |
| VASP | r2scan+rvv10 | 600 | Li1Mg2 | 20.578 | 20 | −12.24842 | −0.055 | 0.0039 |
| VASP | r2scan+rvv10 | 600 | Li1Mg2 | 20.578 | 161 | −12.28588 | −0.070 | 0.0170 |
| VASP | r2scan+rvv10 (spin) | 500 | Li14Sn4 | 17.565 | 8 | −161.37036 |  | 0.0794 |
| VASP | r2scan+rvv10 | 600 | Li14Sn4 | 17.580 | 11 | −161.52175 | 0.006 | 0.0245 |
| VASP | r2scan+rvv10 | 600 | Li14Sn4 | 17.580 | 33 | −161.52745 | −0.127 | 0.0595 |
